# Local structure and the atoms' vibrations: ScTl8FeBr12Cl2, polymorph S703

The nominal charges in ScTl8FeBr12Cl2 are Sc +3, Tl +1, Fe +3, Br -1 and Cl -1.

Local structure and the atoms' vibrations of polymorph S703: near contacts, from the learned potential's harmonic phonons
| Pair | Contacts in the primitive cell | Mean length (Å) | Static variance (Å²) | Thermal σ² at 20 K (Å²) | At 300 K | Range of lengths (Å) | Range of σ² at 300 K |
| --- | --- | --- | --- | --- | --- | --- | --- |
| Sc–Cl | 4 | 2.447 | 0.0000 | 0.0029 | 0.0053 | 2.445 to 2.449 | 0.0053 to 0.0053 |
| Tl–Cl from 3.11 Å | 18 | 3.391 | 0.0379 | 0.0070 | 0.0488 | 3.111 to 3.768 | 0.0243 to 0.0807 |
| Tl–Cl from 4.11 Å | 2 | 4.112 | 0.0000 | 0.0107 | 0.0936 | 4.112 to 4.112 | 0.0936 to 0.0936 |
| Sc–Br | 8 | 2.652 | 0.0001 | 0.0028 | 0.0069 | 2.646 to 2.665 | 0.0067 to 0.0072 |
| Fe–Br | 12 | 2.544 | 0.0004 | 0.0030 | 0.0090 | 2.512 to 2.575 | 0.0080 to 0.0104 |
| Tl–Br | 116 | 3.432 | 0.0401 | 0.0056 | 0.0466 | 3.153 to 4.062 | 0.0222 to 0.1074 |
| Tl–Tl | 6 | 3.925 | 0.0074 | 0.0048 | 0.0470 | 3.817 to 4.035 | 0.0393 to 0.0511 |

The atoms' vibrations in S703, where β is the reduced partition function ratio for a nominal isotope one unit heavier than the element's mean mass
| Element | Kinetic energy at 300 K (meV) | Mean force constant (N/m) | 1000 ln β per mass unit at 300 K | At 600 K |
| --- | --- | --- | --- | --- |
| Cl | 40.92 | 61 | 2.27 | 0.58 |
| Sc | 42.93 | 152 | 3.49 | 0.89 |
| Fe | 41.08 | 103 | 1.57 | 0.40 |
| Br | 39.51 | 47 | 0.35 | 0.09 |
| Tl | 38.92 | 23 | 0.03 | 0.01 |

Limits and warnings
The motion is harmonic, so the peaks are symmetric. These values have no error bar of their own.
The potential has no spins, so magnetic order, its heat capacity and its coupling to the lattice are left out.
In S703 42% of the rms force at 300 K isn't harmonic, so its values at that temperature and above are rough.
No separate long-range electric term is added to the phonons, so the splitting of longitudinal from transverse optical modes is missing at Γ and rough near it.
The Tl–Tl shell has no clear end, as the next distance after 4.035 Å is 4.243 Å.
A shell ends at the widest gap in its distances that begins within 1.35 times the shortest. For loose contacts a small change of structure can move that end far, so their counts and means can't be compared between polymorphs. The Tl–Tl contacts stop at 4.035 Å, and the next is at 4.243 Å.

Wall time and hardware
The phonons, the pair distributions and the neutron spectra together, in the learned potential, for S703 (48 atoms in the cell): 24 s on one H100 and 20 CPU cores, both shared with up to five other calculations.
